# The linear electro-optic effect: K7Na7Tl7Ag7Hg8O18, polymorph F1

The nominal charges in K7Na7Tl7Ag7Hg8O18 are K +1, Na +1, Tl +1, Ag +1, Hg +1 and O -2.

The state of this polymorph that was run is F1-1.

The modes are from r²SCAN+rVV10, and the response to a field from r²SCAN, in our DFT code.

A field changes the inverse of ε∞ by r times the field, which is the linear electro-optic effect. In a field too fast for the crystal to change its shape, r has two parts. The electrons' is −4d/n⁴ along a principal axis, from the second-harmonic tensor d that was calculated with the piezoelectricity. In pm/V, with the light's pairs xx, yy, zz, yz, xz and xy as rows and the field along x, y and z as columns, it is:

```
-4.708   2.351   1.473
 0.133  -1.783   0.255
 2.801   1.662  -2.705
 0.280   0.517   1.706
 1.175   0.540   2.689
 2.405   0.351   0.266
```

The ions' part comes from modes that both carry a dipole p and have a Raman tensor R. A field E moves the mode by p·E/ω², which changes ε∞ by 4πR/V times that. The dipoles and tensors are those calculated for the infrared and Raman spectra. Each mode gives the following to r₁₁, the largest entry of the whole, and to its own largest entry, in pm/V:

| cm⁻¹ | Symmetry | Size of p (e/√amu) | Size of R (Å²/√amu) | To r₁₁ | Its largest |
| --- | --- | --- | --- | --- | --- |
| 21.9 | A | 0.0607 | 2.839 | -0.3582 | 1.0500 |
| 23.6 | A | 0.0983 | 2.808 | -0.9745 | 1.2046 |
| 27.5 | A | 0.0457 | 2.905 | -0.7822 | 0.7822 |
| 29.6 | A | 0.0252 | 2.510 | -0.1547 | 0.2032 |
| 31.0 | A | 0.0835 | 2.127 | 0.2721 | 0.6471 |
| 32.4 | A | 0.0986 | 3.802 | 0.0017 | 0.8595 |
| 34.3 | A | 0.1387 | 2.106 | 0.7442 | 0.7442 |
| 36.4 | A | 0.0627 | 1.326 | -0.0737 | 0.1878 |
| 36.7 | A | 0.1047 | 1.613 | -0.0668 | 0.2763 |
| 38.7 | A | 0.1476 | 2.909 | -0.5959 | 0.6031 |
| 39.9 | A | 0.0889 | 1.811 | -0.2285 | 0.3554 |
| 41.0 | A | 0.1281 | 1.788 | 0.1307 | 0.4791 |
| 42.8 | A | 0.0538 | 3.326 | -0.1230 | 0.3937 |
| 44.3 | A | 0.0610 | 1.769 | 0.0000 | 0.1536 |
| 44.6 | A | 0.0989 | 3.559 | 0.0445 | 0.7879 |
| 46.4 | A | 0.0925 | 2.440 | -0.0161 | 0.4333 |
| 48.2 | A | 0.1371 | 1.638 | -0.0481 | 0.3163 |
| 49.6 | A | 0.1519 | 1.709 | -0.1266 | 0.3243 |
| 50.7 | A | 0.0688 | 2.599 | 0.2556 | 0.2556 |
| 51.5 | A | 0.0367 | 2.546 | -0.0563 | 0.0839 |
| 53.4 | A | 0.0435 | 1.998 | -0.0495 | 0.0964 |
| 54.6 | A | 0.0936 | 1.829 | 0.0846 | 0.2116 |
| 55.0 | A | 0.0884 | 2.484 | -0.1183 | 0.2067 |
| 56.4 | A | 0.1048 | 1.817 | 0.2595 | 0.2595 |
| 57.9 | A | 0.0721 | 3.599 | 0.2310 | 0.3418 |
| 58.1 | A | 0.1128 | 3.544 | -0.3090 | 0.3739 |
| 60.5 | A | 0.0850 | 2.506 | -0.0296 | 0.2144 |
| 62.2 | A | 0.0902 | 1.623 | 0.0127 | 0.1260 |
| 62.7 | A | 0.0689 | 2.358 | -0.0129 | 0.1259 |
| 63.7 | A | 0.0793 | 2.113 | 0.0186 | 0.1090 |
| 64.1 | A | 0.0590 | 1.910 | -0.0580 | 0.0672 |
| 65.0 | A | 0.0190 | 1.868 | -0.0086 | 0.0242 |
| 66.5 | A | 0.0453 | 2.553 | 0.0374 | 0.0768 |
| 66.8 | A | 0.1001 | 2.384 | 0.0052 | 0.1626 |
| 68.6 | A | 0.1458 | 3.134 | 0.0033 | 0.4044 |
| 69.7 | A | 0.0532 | 1.199 | -0.0352 | 0.0439 |
| 71.1 | A | 0.0883 | 1.675 | 0.0608 | 0.1216 |
| 71.4 | A | 0.0636 | 3.855 | 0.0261 | 0.1554 |
| 73.7 | A | 0.0909 | 2.711 | 0.0530 | 0.1387 |
| 73.9 | A | 0.0949 | 1.799 | -0.0087 | 0.0674 |
| 75.5 | A | 0.1515 | 2.655 | -0.0251 | 0.2286 |
| 76.3 | A | 0.0848 | 2.914 | -0.1310 | 0.1687 |
| 77.4 | A | 0.1808 | 4.183 | -0.1950 | 0.4504 |
| 79.9 | A | 0.1589 | 2.362 | 0.0504 | 0.1626 |
| 80.3 | A | 0.0335 | 2.017 | -0.0077 | 0.0272 |
| 83.3 | A | 0.0542 | 2.143 | -0.0142 | 0.0393 |
| 85.2 | A | 0.1439 | 4.623 | -0.0976 | 0.2521 |
| 86.2 | A | 0.1316 | 3.813 | 0.3247 | 0.3247 |
| 87.9 | A | 0.0896 | 5.169 | 0.0073 | 0.1987 |
| 89.5 | A | 0.0981 | 2.969 | 0.0076 | 0.1191 |
| 92.5 | A | 0.1678 | 2.846 | -0.1008 | 0.1101 |
| 93.2 | A | 0.0375 | 5.321 | 0.0340 | 0.0749 |
| 96.2 | A | 0.1805 | 2.369 | -0.1234 | 0.1234 |
| 96.9 | A | 0.1501 | 3.506 | -0.0870 | 0.1615 |
| 98.9 | A | 0.0248 | 2.522 | 0.0301 | 0.0301 |
| 101.1 | A | 0.0998 | 2.479 | -0.0259 | 0.0555 |
| 102.3 | A | 0.1211 | 1.579 | 0.0219 | 0.0755 |
| 103.7 | A | 0.1010 | 3.235 | -0.0494 | 0.1224 |
| 104.1 | A | 0.0718 | 2.711 | 0.0058 | 0.0402 |
| 107.4 | A | 0.2405 | 3.122 | -0.0261 | 0.2232 |
| 109.7 | A | 0.2286 | 1.836 | 0.0393 | 0.0721 |
| 110.4 | A | 0.0821 | 2.319 | -0.0572 | 0.0572 |
| 114.1 | A | 0.1123 | 1.597 | -0.0378 | 0.0378 |
| 115.3 | A | 0.0425 | 2.907 | 0.0045 | 0.0376 |
| 117.7 | A | 0.1369 | 4.625 | -0.1222 | 0.1486 |
| 118.9 | A | 0.0934 | 2.748 | 0.0259 | 0.0501 |
| 122.2 | A | 0.1036 | 1.981 | 0.0181 | 0.0313 |
| 122.8 | A | 0.1863 | 2.274 | 0.0513 | 0.0974 |
| 124.7 | A | 0.0829 | 2.621 | -0.0100 | 0.0380 |
| 128.7 | A | 0.0792 | 5.473 | 0.0365 | 0.0851 |
| 130.8 | A | 0.1355 | 6.128 | 0.0307 | 0.1961 |
| 133.7 | A | 0.2103 | 4.459 | -0.0416 | 0.1701 |
| 135.5 | A | 0.1183 | 2.781 | 0.0249 | 0.0455 |
| 137.2 | A | 0.1372 | 3.787 | -0.0744 | 0.0872 |
| 137.3 | A | 0.1318 | 1.861 | 0.0211 | 0.0281 |
| 138.7 | A | 0.2171 | 1.963 | -0.0578 | 0.0619 |
| 140.3 | A | 0.1532 | 4.038 | -0.0432 | 0.0763 |
| 140.8 | A | 0.1910 | 3.216 | 0.0335 | 0.0949 |
| 143.2 | A | 0.1406 | 2.397 | 0.0138 | 0.0513 |
| 146.6 | A | 0.1725 | 3.362 | -0.0063 | 0.0778 |
| 149.3 | A | 0.0844 | 1.690 | -0.0021 | 0.0263 |
| 151.2 | A | 0.1916 | 2.902 | 0.0724 | 0.1090 |
| 153.4 | A | 0.0994 | 5.383 | -0.0119 | 0.0881 |
| 153.7 | A | 0.1881 | 2.598 | -0.0019 | 0.0963 |
| 155.2 | A | 0.0710 | 2.853 | 0.0135 | 0.0139 |
| 158.4 | A | 0.1946 | 4.589 | -0.0328 | 0.0924 |
| 159.9 | A | 0.2204 | 2.123 | -0.0286 | 0.0427 |
| 165.0 | A | 0.4352 | 2.464 | -0.0109 | 0.1572 |
| 165.7 | A | 0.2205 | 4.450 | 0.0779 | 0.1102 |
| 168.2 | A | 0.1346 | 3.826 | 0.0079 | 0.0572 |
| 169.3 | A | 0.2272 | 2.155 | 0.0193 | 0.0368 |
| 173.3 | A | 0.2742 | 2.642 | 0.0552 | 0.0858 |
| 176.4 | A | 0.2480 | 1.655 | 0.0004 | 0.0403 |
| 180.6 | A | 0.2646 | 3.288 | 0.0079 | 0.0769 |
| 184.3 | A | 0.2510 | 2.646 | 0.0322 | 0.0398 |
| 187.4 | A | 0.1196 | 3.074 | 0.0026 | 0.0355 |
| 188.6 | A | 0.2119 | 2.208 | 0.0093 | 0.0335 |
| 189.4 | A | 0.1753 | 5.190 | 0.0284 | 0.0509 |
| 194.0 | A | 0.0876 | 2.284 | 0.0006 | 0.0198 |
| 197.2 | A | 0.3781 | 5.915 | -0.1116 | 0.1273 |
| 202.2 | A | 0.3031 | 3.431 | -0.0539 | 0.0552 |
| 205.3 | A | 0.4872 | 1.624 | 0.0012 | 0.0711 |
| 212.8 | A | 0.3573 | 3.777 | 0.0055 | 0.1168 |
| 215.7 | A | 0.3896 | 3.605 | 0.0080 | 0.1059 |
| 216.6 | A | 0.2624 | 3.834 | -0.0674 | 0.0674 |
| 218.7 | A | 0.2709 | 3.112 | -0.0030 | 0.0634 |
| 222.5 | A | 0.2658 | 4.195 | -0.0594 | 0.0609 |
| 224.0 | A | 0.3835 | 3.110 | -0.0891 | 0.0891 |
| 229.6 | A | 0.8960 | 5.537 | 0.1051 | 0.2232 |
| 230.8 | A | 0.2464 | 2.067 | -0.0018 | 0.0296 |
| 233.1 | A | 0.1976 | 4.227 | 0.0397 | 0.0665 |
| 238.1 | A | 0.3736 | 5.354 | 0.0300 | 0.1125 |
| 245.5 | A | 0.5767 | 7.181 | 0.2613 | 0.2613 |
| 249.9 | A | 0.4041 | 2.820 | 0.0200 | 0.0318 |
| 252.4 | A | 0.2620 | 5.017 | -0.0520 | 0.0722 |
| 258.6 | A | 0.2673 | 5.834 | 0.0090 | 0.0681 |
| 261.0 | A | 0.3285 | 5.245 | -0.0837 | 0.0837 |
| 266.5 | A | 0.1785 | 3.482 | 0.0059 | 0.0312 |
| 275.9 | A | 0.5804 | 4.229 | -0.1126 | 0.1126 |
| 278.5 | A | 0.4507 | 6.049 | 0.0529 | 0.1512 |
| 284.9 | A | 1.3590 | 7.681 | -0.0506 | 0.4539 |
| 289.0 | A | 0.7745 | 3.257 | 0.0191 | 0.0987 |
| 294.3 | A | 0.4760 | 5.181 | -0.0209 | 0.1249 |
| 294.9 | A | 0.6897 | 2.555 | 0.0609 | 0.0609 |
| 298.7 | A | 0.7953 | 7.414 | 0.1443 | 0.1443 |
| 304.1 | A | 0.7864 | 5.950 | -0.1090 | 0.1993 |
| 306.3 | A | 0.6034 | 5.741 | -0.0639 | 0.1370 |
| 309.2 | A | 0.9816 | 6.039 | -0.2058 | 0.2058 |
| 313.1 | A | 0.5519 | 7.096 | -0.0544 | 0.1152 |
| 316.6 | A | 0.7541 | 4.744 | 0.0004 | 0.1269 |
| 318.2 | A | 0.3031 | 5.810 | 0.0515 | 0.0515 |
| 321.5 | A | 0.4051 | 4.950 | 0.0076 | 0.0474 |
| 330.5 | A | 0.7881 | 5.560 | -0.0512 | 0.0947 |
| 334.9 | A | 0.8618 | 8.426 | -0.2225 | 0.2225 |
| 338.9 | A | 0.2330 | 6.018 | 0.0131 | 0.0274 |
| 343.8 | A | 0.5475 | 5.872 | -0.0484 | 0.0973 |
| 353.2 | A | 0.4246 | 9.066 | 0.0185 | 0.0799 |
| 360.1 | A | 0.8295 | 3.366 | -0.0014 | 0.0778 |
| 366.6 | A | 1.2477 | 6.684 | 0.0005 | 0.1266 |
| 374.0 | A | 0.9088 | 5.584 | -0.0766 | 0.0916 |
| 376.8 | A | 0.6254 | 10.556 | 0.0482 | 0.1150 |
| 386.5 | A | 1.3240 | 11.364 | -0.0474 | 0.4027 |
| 398.1 | A | 1.1806 | 15.621 | -0.4321 | 0.4321 |
| 408.8 | A | 1.3218 | 12.962 | -0.1099 | 0.3802 |
| 419.8 | A | 1.0670 | 7.197 | 0.0346 | 0.1237 |
| 423.3 | A | 0.6679 | 17.794 | -0.0830 | 0.1540 |
| 435.6 | A | 1.2862 | 10.455 | 0.0100 | 0.3402 |
| 446.1 | A | 0.7261 | 12.976 | -0.1488 | 0.1488 |
| 453.2 | A | 0.9205 | 8.710 | -0.0272 | 0.1790 |
| 466.1 | A | 0.4184 | 25.674 | 0.0487 | 0.1554 |
| 471.5 | A | 0.7539 | 10.797 | -0.0192 | 0.0741 |
| 479.9 | A | 0.4549 | 10.105 | 0.0021 | 0.0713 |
| 502.3 | A | 0.2980 | 19.181 | -0.0367 | 0.0658 |
| 511.4 | A | 0.7209 | 10.933 | 0.0030 | 0.0913 |
| 553.1 | A | 0.5855 | 20.672 | 0.0076 | 0.1497 |
| 556.8 | A | 0.5523 | 3.869 | 0.0066 | 0.0189 |
| 590.3 | A | 0.9554 | 11.907 | -0.0222 | 0.0950 |
| 604.4 | A | 0.1625 | 10.808 | 0.0158 | 0.0158 |
| 625.3 | A | 0.8784 | 2.733 | -0.0080 | 0.0293 |

Together with the electrons' part, the tensor at zero strain is:

```
-8.457   2.886   3.528
-1.860  -3.556   1.166
 4.141   3.363  -5.046
 0.238   0.894   1.073
 0.145   1.016   3.171
 1.298  -1.188   1.825
```

So r₁₁ is -4.708 from the electrons plus -3.749 from the ions, or -8.457 pm/V. The estimate for d gives an error of 0.006, an error of 0.401 Å² in each atom's Raman slopes 0.068, the tests of the frequencies 0.006 and the error of ε∞ 0.090, which is 0.113 in quadrature. A slow field also strains the crystal, which adds a part that isn't included. The light's frequency is taken as zero.

The error bars are numerical, and rounded up. They leave out the functional's own error, which is usually the larger, and all effects of temperature.
